# A search under pressure: CaTi2V4O15

DFT here is VASP in r²SCAN+rVV10.

S3 at 5 GPa, as DFT relaxed it:
P-1; a 4.915, b 7.110, c 14.749, α 81.1, β 87.7, γ 71.5
Ca 2i 0.289 0.267 0.492
Ti 2i 0.499 0.812 0.062
Ti 2i 0.000 0.313 0.063
V 2i 0.755 0.841 0.229
V 2i 0.809 0.145 0.347
V 2i 0.252 0.340 0.233
V 2i 0.303 0.658 0.346
O 2i 0.584 0.734 0.363
O 2i 0.501 0.390 0.328
O 2i 0.280 0.944 0.550
O 2i 0.516 0.244 0.806
O 2i 0.459 0.909 0.738
O 2i 0.676 0.910 0.947
O 2i 0.861 0.909 0.129
O 2i 0.251 0.749 0.999
O 2i 0.070 0.237 0.366
O 2i 0.027 0.904 0.310
O 2i 0.811 0.390 0.547
O 2i 0.028 0.734 0.804
O 2i 0.955 0.406 0.737
O 2i 0.176 0.409 0.949
O 2i 0.360 0.410 0.133
Ca has 6 O at 2.25–2.39 Å; Ti has 5 O at 1.76–2.00 Å, not counting any longer bonds; Ti–Ti contacts of 3.00–3.01 Å; Ti–V contacts of 2.88–2.89 Å.

VASP's OSZICAR for S3 at 5 GPa, and the stress from its OUTCAR, to which the script adds a correction for the finite basis (the Pulay stress):
       N       E                     dE             d eps       ncg     rms          rms(c)
DAV:   1    -0.510618979024E+03   -0.51062E+03   -0.11749E+01 18480   0.378E+01    0.108E+01
DAV:   2    -0.510896182254E+03   -0.27720E+00   -0.98263E+00 18392   0.507E+01    0.145E+01
DAV:   3    -0.508303659080E+03    0.25925E+01   -0.26705E+00 18736   0.347E+01    0.179E+00
DAV:   4    -0.508316640797E+03   -0.12982E-01   -0.60112E-01 19040   0.619E+00    0.118E+00
DAV:   5    -0.508309352167E+03    0.72886E-02   -0.82923E-02 18800   0.319E+00    0.661E-01
DAV:   6    -0.508307679911E+03    0.16723E-02   -0.20696E-02 18744   0.148E+00    0.427E-01
DAV:   7    -0.508307401987E+03    0.27792E-03   -0.11108E-02 18712   0.111E+00    0.155E-01
DAV:   8    -0.508307713527E+03   -0.31154E-03   -0.31123E-03 18904   0.462E-01    0.908E-02
DAV:   9    -0.508307731332E+03   -0.17806E-04   -0.64006E-04 17496   0.240E-01    0.477E-02
DAV:  10    -0.508307736001E+03   -0.46683E-05   -0.17389E-04 14344   0.121E-01    0.365E-02
DAV:  11    -0.508307734871E+03    0.11297E-05   -0.46405E-05 10376   0.699E-02
   1 F= -.50830773E+03 E0= -.50830773E+03  d E =-.748573E-42
  in kB      40.20083    40.22486    40.27960     0.04521     0.02102     0.00028
  external pressure =       40.24 kB  Pullay stress =        0.00 kB

S4 at 5 GPa, as DFT relaxed it:
C2/m; a 9.132, b 3.623, c 14.997, α 90.0, β 102.4, γ 90.0
Ca 2a 0.000 0.000 0.000
Ti 4i 0.813 0.500 0.438
V 4i 0.086 0.000 0.271
V 4i 0.847 0.500 0.155
O 4i 0.660 0.500 0.137
O 4i 0.883 0.000 0.184
O 4i 0.120 0.500 0.950
O 4i 0.218 0.500 0.694
O 4i 0.950 0.500 0.762
O 4i 0.233 0.000 0.552
O 4i 0.049 0.000 0.370
O 2d 0.000 0.500 0.500
Ca has 6 O at 2.25–2.32 Å; Ti has 5 O at 1.76–2.00 Å, not counting any longer bonds; Ti–V contacts of 2.89 Å; Ti–Ti contacts of 3.00 Å.

VASP's OSZICAR for S4 at 5 GPa, and the stress from its OUTCAR, to which the script adds a correction for the finite basis (the Pulay stress):
       N       E                     dE             d eps       ncg     rms          rms(c)
DAV:   1    -0.255022631558E+03   -0.25502E+03   -0.54221E+00 15224   0.351E+01    0.675E+00
DAV:   2    -0.255093918278E+03   -0.71287E-01   -0.32654E+00 14872   0.437E+01    0.869E+00
DAV:   3    -0.254165922186E+03    0.92800E+00   -0.91382E-01 15424   0.278E+01    0.128E+00
DAV:   4    -0.254162506203E+03    0.34160E-02   -0.19343E-01 15800   0.441E+00    0.708E-01
DAV:   5    -0.254164331859E+03   -0.18257E-02   -0.28158E-02 15696   0.243E+00    0.499E-01
DAV:   6    -0.254163121564E+03    0.12103E-02   -0.63467E-03 15432   0.157E+00    0.268E-01
DAV:   7    -0.254163065514E+03    0.56050E-04   -0.20933E-03 15384   0.658E-01    0.873E-02
DAV:   8    -0.254163077284E+03   -0.11770E-04   -0.57743E-04 15376   0.279E-01    0.287E-02
DAV:   9    -0.254163082562E+03   -0.52783E-05   -0.11745E-04 13690   0.109E-01    0.133E-02
DAV:  10    -0.254163081439E+03    0.11233E-05   -0.14298E-05  8384   0.504E-02
   1 F= -.25416308E+03 E0= -.25416308E+03  d E =-.154573E-37
  in kB      40.83111    39.59208    40.43063    -0.00000    -0.00000     0.03958
  external pressure =       40.28 kB  Pullay stress =        0.00 kB

S18 at 5 GPa, as DFT relaxed it:
P1; a 4.889, b 7.119, c 14.777, α 81.3, β 88.2, γ 71.7
Ca 0.889 0.686 0.492
Ca 0.296 0.147 0.508
Ti 0.607 0.735 0.077
Ti 0.830 0.752 0.242
Ti 0.573 0.105 0.935
Ti 0.077 0.226 0.061
V 0.398 0.557 0.347
V 0.782 0.273 0.651
V 0.832 0.568 0.774
V 0.344 0.259 0.228
V 0.893 0.075 0.347
V 0.292 0.759 0.652
V 0.082 0.610 0.943
V 0.340 0.076 0.765
O 0.179 0.147 0.362
O 0.090 0.804 0.335
O 0.868 0.364 0.549
O 0.314 0.467 0.450
O 0.004 0.687 0.641
O 0.094 0.028 0.668
O 0.620 0.150 0.803
O 0.053 0.326 0.735
O 0.773 0.822 0.943
O 0.902 0.810 0.125
O 0.227 0.015 0.865
O 0.390 0.004 0.043
O 0.329 0.669 0.992
O 0.522 0.681 0.197
O 0.634 0.020 0.263
O 0.657 0.656 0.367
O 0.624 0.323 0.310
O 0.399 0.803 0.546
O 0.779 0.031 0.454
O 0.526 0.175 0.633
O 0.561 0.511 0.689
O 0.104 0.650 0.816
O 0.542 0.818 0.739
O 0.255 0.334 0.947
O 0.440 0.332 0.127
O 0.714 0.492 0.868
O 0.897 0.506 0.046
O 0.824 0.161 0.000
O 0.073 0.169 0.192
O 0.131 0.498 0.266
Ca has 7 O at 2.24–2.67 Å; Ti–Ti contacts of 2.73–3.00 Å; Ti–V contacts of 2.84–2.90 Å.

VASP's OSZICAR for S18 at 5 GPa, and the stress from its OUTCAR, to which the script adds a correction for the finite basis (the Pulay stress):
       N       E                     dE             d eps       ncg     rms          rms(c)
DAV:   1    -0.510059624241E+03   -0.51006E+03   -0.11454E+01 18480   0.370E+01    0.103E+01
DAV:   2    -0.510338555147E+03   -0.27893E+00   -0.87091E+00 18320   0.483E+01    0.138E+01
DAV:   3    -0.508014644883E+03    0.23239E+01   -0.24242E+00 18840   0.332E+01    0.185E+00
DAV:   4    -0.508025959734E+03   -0.11315E-01   -0.54895E-01 19016   0.596E+00    0.121E+00
DAV:   5    -0.508018008175E+03    0.79516E-02   -0.72729E-02 18960   0.297E+00    0.616E-01
DAV:   6    -0.508017855070E+03    0.15310E-03   -0.19887E-02 18544   0.136E+00    0.386E-01
DAV:   7    -0.508017805055E+03    0.50015E-04   -0.93787E-03 18536   0.104E+00    0.146E-01
DAV:   8    -0.508018012844E+03   -0.20779E-03   -0.22131E-03 19024   0.397E-01    0.752E-02
DAV:   9    -0.508018028702E+03   -0.15858E-04   -0.48851E-04 17320   0.214E-01    0.415E-02
DAV:  10    -0.508018031039E+03   -0.23364E-05   -0.13734E-04 14024   0.116E-01    0.300E-02
DAV:  11    -0.508018028522E+03    0.25170E-05   -0.31405E-05  9344   0.614E-02
   1 F= -.50801803E+03 E0= -.50801803E+03  d E =-.579633E-39
  in kB      40.11947    40.42884    40.29112    -0.12150    -0.05271    -0.08237
  external pressure =       40.28 kB  Pullay stress =        0.00 kB

S12 at 5 GPa, as DFT relaxed it:
C2; a 15.022, b 5.176, c 8.781, α 90.0, β 123.6, γ 90.0
Ca 2a 0.000 0.364 0.000
Ti 4c 0.071 0.510 0.396
V 4c 0.099 0.965 0.877
V 4c 0.775 0.021 0.327
O 4c 0.850 0.825 0.504
O 4c 0.366 0.548 0.919
O 4c 0.789 0.961 0.143
O 4c 0.181 0.322 0.596
O 2b 0.000 0.580 0.500
O 4c 0.648 0.995 0.265
O 4c 0.996 0.189 0.263
O 4c 0.041 0.666 0.841
Ca has 8 O at 2.25–2.52 Å; Ti has 6 O at 1.78–2.03 Å; V has 4 O at 1.62–1.79 Å.

VASP's OSZICAR for S12 at 5 GPa, and the stress from its OUTCAR, to which the script adds a correction for the finite basis (the Pulay stress):
       N       E                     dE             d eps       ncg     rms          rms(c)
DAV:   1    -0.254546515533E+03   -0.25455E+03   -0.47859E+00 13268   0.310E+01    0.534E+00
DAV:   2    -0.254545215703E+03    0.12998E-02   -0.22117E+00 13108   0.349E+01    0.598E+00
DAV:   3    -0.254040753840E+03    0.50446E+00   -0.56289E-01 13084   0.214E+01    0.106E+00
DAV:   4    -0.254046763898E+03   -0.60101E-02   -0.12105E-01 14004   0.308E+00    0.610E-01
DAV:   5    -0.254047575173E+03   -0.81127E-03   -0.15419E-02 13524   0.162E+00    0.360E-01
DAV:   6    -0.254047715993E+03   -0.14082E-03   -0.40682E-03 13300   0.100E+00    0.218E-01
DAV:   7    -0.254047663719E+03    0.52274E-04   -0.13440E-03 13756   0.572E-01    0.596E-02
DAV:   8    -0.254047676227E+03   -0.12508E-04   -0.32952E-04 12820   0.198E-01    0.257E-02
DAV:   9    -0.254047679855E+03   -0.36281E-05   -0.80172E-05 10892   0.786E-02    0.123E-02
DAV:  10    -0.254047678735E+03    0.11197E-05   -0.10933E-05  6604   0.468E-02
   1 F= -.25404768E+03 E0= -.25404768E+03  d E =-.311341E-46
  in kB      40.51052    40.50049    40.58426     0.00000     0.00000     0.00058
  external pressure =       40.53 kB  Pullay stress =        0.00 kB

V2O5 at 5 GPa, as DFT relaxed it:
P21/m; a 6.168, b 3.538, c 6.617, α 90.0, β 90.8, γ 90.0
V 2e 0.742 0.750 0.703
V 2e 0.195 0.750 0.899
O 2e 0.741 0.250 0.792
O 2e 0.039 0.750 0.680
O 2e 0.445 0.750 0.825
O 2e 0.144 0.250 0.967
O 2e 0.668 0.750 0.477

VASP's OSZICAR for V2O5 at 5 GPa, and the stress from its OUTCAR, to which the script adds a correction for the finite basis (the Pulay stress):
       N       E                     dE             d eps       ncg     rms          rms(c)
DAV:   1    -0.157040175009E+03   -0.15704E+03   -0.41201E+00 10752   0.446E+01    0.886E+00
DAV:   2    -0.157858560523E+03   -0.81839E+00   -0.55332E+00 11384   0.694E+01    0.138E+01
DAV:   3    -0.155727295134E+03    0.21313E+01   -0.16471E+00 11304   0.489E+01    0.119E+00
DAV:   4    -0.155729362567E+03   -0.20674E-02   -0.33326E-01 11496   0.466E+00    0.962E-01
DAV:   5    -0.155718496188E+03    0.10866E-01   -0.21144E-02 11288   0.332E+00    0.341E-01
DAV:   6    -0.155721075066E+03   -0.25789E-02   -0.82870E-03 11496   0.200E+00    0.453E-01
DAV:   7    -0.155719912821E+03    0.11622E-02   -0.15122E-03 11472   0.852E-01    0.327E-01
DAV:   8    -0.155718641100E+03    0.12717E-02   -0.12699E-03 11496   0.912E-01    0.888E-02
DAV:   9    -0.155718617380E+03    0.23719E-04   -0.36321E-04 11488   0.220E-01    0.297E-02
DAV:  10    -0.155718607278E+03    0.10103E-04   -0.29815E-05  8200   0.109E-01    0.765E-03
DAV:  11    -0.155718606961E+03    0.31695E-06   -0.78735E-06  5744   0.547E-02
   1 F= -.15571861E+03 E0= -.15571861E+03  d E =-.981699E-22
  in kB      39.16991    38.65090    39.01050     0.00000     0.00000     0.20908
  external pressure =       38.94 kB  Pullay stress =        0.00 kB

CaV2O6 at 5 GPa, as DFT relaxed it:
Aea2; a 5.512, b 14.058, c 4.955, α 90.0, β 90.0, γ 90.0
Ca 4a 0.500 0.000 0.686
V 8b 0.060 0.166 0.625
O 8b 0.310 0.101 0.399
O 8b 0.344 0.408 0.540
O 8b 0.910 0.256 0.799
Ca has 8 O at 2.27–2.46 Å.

VASP's OSZICAR for CaV2O6 at 5 GPa, and the stress from its OUTCAR, to which the script adds a correction for the finite basis (the Pulay stress):
       N       E                     dE             d eps       ncg     rms          rms(c)
DAV:   1    -0.212407621993E+03   -0.21241E+03   -0.97190E+00 11644   0.700E+01    0.147E+01
DAV:   2    -0.211195158846E+03    0.12125E+01   -0.12534E+01 12276   0.952E+01    0.190E+01
DAV:   3    -0.207428229385E+03    0.37669E+01   -0.36837E+00 11652   0.718E+01    0.360E+00
DAV:   4    -0.207286679912E+03    0.14155E+00   -0.91220E-01 12076   0.111E+01    0.121E+00
DAV:   5    -0.207281198904E+03    0.54810E-02   -0.79303E-02 12020   0.414E+00    0.597E-01
DAV:   6    -0.207278685461E+03    0.25134E-02   -0.19096E-02 11956   0.243E+00    0.399E-01
DAV:   7    -0.207277654717E+03    0.10307E-02   -0.46932E-03 12100   0.130E+00    0.191E-01
DAV:   8    -0.207277873887E+03   -0.21917E-03   -0.10381E-03 12100   0.689E-01    0.160E-01
DAV:   9    -0.207277638276E+03    0.23561E-03   -0.39275E-04 11556   0.467E-01    0.198E-02
DAV:  10    -0.207277647656E+03   -0.93805E-05   -0.66410E-05  9196   0.139E-01    0.130E-02
DAV:  11    -0.207277646173E+03    0.14833E-05   -0.73956E-06  5484   0.756E-02
   1 F= -.20727765E+03 E0= -.20727765E+03  d E =-.645368E-34
  in kB      41.04786    41.41259    41.00725     0.00000     0.00000     0.00000
  external pressure =       41.16 kB  Pullay stress =        0.00 kB

TiO2 at 5 GPa, as DFT relaxed it:
Pbcn; a 4.506, b 5.452, c 4.856, α 90.0, β 90.0, γ 90.0
Ti 4c 0.000 0.176 0.250
O 8d 0.230 0.116 0.580
Ti has 6 O at 1.86–2.07 Å.

VASP's OSZICAR for TiO2 at 5 GPa, and the stress from its OUTCAR, to which the script adds a correction for the finite basis (the Pulay stress):
       N       E                     dE             d eps       ncg     rms          rms(c)
DAV:   1    -0.146828383887E+03   -0.14683E+03   -0.21801E+00  7744   0.197E+01    0.430E+00
DAV:   2    -0.146497687377E+03    0.33070E+00   -0.74136E-01  8128   0.173E+01    0.236E+00
DAV:   3    -0.146417419480E+03    0.80268E-01   -0.10188E-01  8208   0.594E+00    0.490E-01
DAV:   4    -0.146417224827E+03    0.19465E-03   -0.16288E-02  7936   0.968E-01    0.113E-01
DAV:   5    -0.146416991636E+03    0.23319E-03   -0.11541E-03  8080   0.337E-01    0.665E-02
DAV:   6    -0.146417013159E+03   -0.21523E-04   -0.63434E-05  7120   0.578E-02    0.114E-02
DAV:   7    -0.146417008368E+03    0.47906E-05   -0.47422E-06  3552   0.369E-02    0.489E-03
DAV:   8    -0.146417007259E+03    0.11089E-05   -0.24994E-06  3456   0.346E-02
   1 F= -.14641701E+03 E0= -.14641701E+03  d E =-.155560E-26
  in kB      37.61062    37.75649    37.29991     0.00000     0.00000     0.00000
  external pressure =       37.56 kB  Pullay stress =        0.00 kB
